# Electron–phonon coupling and superconductivity: Ta5Sb4As5Se8N18, polymorph S2

The DFT runs are in VASP (r²SCAN+rVV10).

The nominal charges in Ta5Sb4As5Se8N18 are Ta +5, Sb +5, As +5, Se -2 and N -3.

Formal electron–phonon coupling of polymorph S2, by frozen phonons in a supercell of 80 atoms (r²SCAN+rVV10, on the modes of the learned potential PET-MAD, with each group's stiffness from DFT; 3 patterns of signs; Gaussians of 0.15 eV in the average over the Fermi surface)
Structure: S2 (P1), 40 atoms
| Quantity | Value | Error bar |
| --- | --- | --- |
| Coupling λ | 0.35 | ±0.14 |
| Logarithmic mean phonon (K) | 221 | ±67, from the smaller cell |
| Sommerfeld coefficient, with the factor 1 + λ (mJ/(K² mol of atoms)) | 0.19 | ±0.04 |

Formal superconducting temperature by Allen and Dynes's formula (K)
| Coulomb repulsion μ*, a setting | At λ = 0.35 | At λ = 0.21 | At λ = 0.49 |
| --- | --- | --- | --- |
| 0 | 3.3 | 0.45 | 8.0 |
| 0.1 | 0.38 | under 0.01 | 2.5 |
| 0.13 | 0.12 | under 0.01 | 1.4 |
| 0.16 | 0.02 | under 0.01 | 0.73 |

By group of phonons
| Frequency (THz) | Modes | Part of λ | DFT's stiffness over PET-MAD's |
| --- | --- | --- | --- |
| 1.2 | 23 | 0.009 ± 0.005 | 1.88 |
| 2.4 | 65 | 0.032 ± 0.019 | 1.13 |
| 4.9 | 108 | 0.299 ± 0.107 | 0.93 |
| 17.1 | 24 | 0.008 ± 0.003 | 1.05 |
| 75.2 | 14 | 0.000 ± 0.001 | 1.14 |

Against the smearing. λ and the Sommerfeld coefficient take the density of states at 0.15 eV, 0.059 per eV and atom. The carriers' calculation, which interpolates the bands, has 0.051 at 300 K, a difference that isn't counted in the bars.
| Gaussians' width (eV) | States per eV and atom at the Fermi level | λ in 80 atoms, at a fixed density of states | λ in 40 atoms, at a fixed density of states |
| --- | --- | --- | --- |
| 0.05 | 0.0672 | 0.298 | 0.184 |
| 0.1 | 0.0638 | 0.305 | 0.240 |
| 0.15 | 0.0593 | 0.348 | 0.306 |
| 0.2 | 0.0583 | 0.407 | 0.271 |
| 0.3 | 0.0675 | 0.337 | 0.183 |

Sources of the error bar on λ
| Sampling | Difference from the smaller cell, its sampling included | Gaussians' width in the average | In the density of states | In quadrature |
| --- | --- | --- | --- | --- |
| 0.109 | 0.042 | 0.059 | 0.048 | 0.139 |

Limits
The carriers' calculation finds plasma energies of 0.00, 0.15 and 2.22 eV, so the Fermi surface is nearly flat sheets, which nest. Such a metal's coupling can drive a distortion in place of pairing, its λ need not converge as the Gaussians narrow, and the isotropic theory doesn't hold for it.
So λ, the mean phonon, the Sommerfeld coefficient and the temperatures are all formal, for an undistorted metal without moments.
The strongest group's part scatters by 62% between patterns, pooled over the 6 patterns of both supercells. The main supercell's 3 can't average that out. So λ may be well off in either direction.
The main supercell holds 2 of the phonons' wave vectors, and the smaller one Γ alone. In the smaller one, pairs of different states have 24% of the weight, against 7% in the main one, and the states' own shifts stand in for the rest. The smaller one's mesh has no level within 0.16 eV of the Fermi level.
The Coulomb repulsion μ* wasn't calculated, so the temperature is given for several settings, and always with the same mean phonon.
Every mode takes its group's mean correction to the stiffness, though the coupling itself softens the modes that couple most. Using the mean therefore tends to underestimate λ, which no bar covers.
The theory is isotropic and harmonic. Spin polarisation, spin fluctuations and spin–orbit coupling are left out, and no bar covers those or the functional's error.
Relaxed in PET-MAD the atoms moved by up to 0.73 Å, so its curvatures were taken at DFT's positions.
Modes that are imaginary or under 0.25 THz in PET-MAD, which need not be so in DFT, are left out: 3 of the supercell's 237.

Wall time and hardware
Phonons by finite displacements in PET-MAD, supercells of 80 and 40 atoms: 106 s of wall time on 16 virtual x86-64 CPUs (AMD EPYC), loading included
VASP, r²SCAN+rVV10, 40 atoms on 105 wave vectors: 2457 s of wall time on 60 virtual x86-64 CPUs
VASP, r²SCAN+rVV10, displaced supercell of 80 atoms on 8 wave vectors: a median of 782 s of wall time each over 30 runs, on 60 virtual x86-64 CPUs
VASP, r²SCAN+rVV10, displaced supercell of 40 atoms on 14 wave vectors: a median of 336 s of wall time each over 30 runs, on 60 virtual x86-64 CPUs
